# Local structure and the atoms' vibrations: RbMgAuBr4, polymorph S8

The nominal charges in RbMgAuBr4 are Rb +1, Mg +2, Au +1 and Br -1.

Local structure and the atoms' vibrations of polymorph S8: near contacts, from the learned potential's harmonic phonons
| Pair | Contacts in the primitive cell | Mean length (Å) | Static variance (Å²) | Thermal σ² at 20 K (Å²) | At 300 K | Range of lengths (Å) | Range of σ² at 300 K |
| --- | --- | --- | --- | --- | --- | --- | --- |
| Mg–Br from 2.59 Å | 20 | 2.639 | 0.0012 | 0.0043 | 0.0109 | 2.591 to 2.682 | 0.0084 to 0.0151 |
| Mg–Br from 2.89 Å | 4 | 2.890 | 0.0000 | 0.0074 | 0.0327 | 2.890 to 2.890 | 0.0327 to 0.0327 |
| Rb–Br | 32 | 3.522 | 0.0155 | 0.0056 | 0.0356 | 3.336 to 3.739 | 0.0225 to 0.0598 |
| Au–Br | 8 | 2.402 | 0.0000 | 0.0013 | 0.0027 | 2.398 to 2.406 | 0.0026 to 0.0027 |
| Rb–Au | 4 | 3.436 | 0.0000 | 0.0040 | 0.0243 | 3.436 to 3.436 | 0.0243 to 0.0243 |

The atoms' vibrations in S8, where β is the reduced partition function ratio for a nominal isotope one unit heavier than the element's mean mass
| Element | Kinetic energy at 300 K (meV) | Mean force constant (N/m) | 1000 ln β per mass unit at 300 K | At 600 K |
| --- | --- | --- | --- | --- |
| Mg | 42.52 | 74 | 5.71 | 1.45 |
| Br | 39.91 | 72 | 0.54 | 0.14 |
| Rb | 39.17 | 26 | 0.17 | 0.04 |
| Au | 39.56 | 124 | 0.15 | 0.04 |

Limits and warnings
The motion is harmonic, so the peaks are symmetric. These values have no error bar of their own.
In S8 44% of the rms force at 600 K isn't harmonic, so its values at that temperature and above are rough.
No separate long-range electric term is added to the phonons, so the splitting of longitudinal from transverse optical modes is missing at Γ and rough near it.

Wall time and hardware
The phonons, the pair distributions and the neutron spectra together, in the learned potential, for S8 (28 atoms in the cell): 10 s on one H100 and 20 CPU cores, both shared with up to five other calculations.
